# A pull to the peak of the stress for S1: LuGa2W3

Its self-consistent runs, the preliminary ones and those for corrections included. Energies and band edges depend on the cutoff and k-points, and different programs and functionals share no zero
| Program | Functional | Cutoff (eV) | Cell | Å³/atom | k-points | Energy (eV) | Pressure (GPa) | Largest force (eV/Å) |
| --- | --- | --- | --- | --- | --- | --- | --- | --- |
| Our DFT code | r2scan+rvv10 | 500 | Lu4W12Ga8 | 17.083 | 33 | −214016.55146 | 0.005 | 0.0023 |
| Our DFT code | r2scan+rvv10 | 500 | Lu4W12Ga8 | 17.083 | 72 | −214016.53933 | −0.001 | 0.0530 |
| Our DFT code | r2scan+rvv10 | 500 | Lu4W12Ga8 | 17.157 | 91 | −214016.50020 | −0.748 | 0.0007 |
| Our DFT code | r2scan+rvv10 | 500 | Lu4W12Ga8 | 17.329 | 91 | −214016.46603 | −2.441 | 0.0006 |
| Our DFT code | r2scan+rvv10 | 500 | Lu4W12Ga8 | 17.329 | 91 | −214016.46782 | −2.310 | 0.0007 |
| Our DFT code | r2scan+rvv10 | 500 | Lu4W12Ga8 | 17.156 | 91 | −214016.47574 | −0.755 | 0.0006 |
| Our DFT code | r2scan+rvv10 | 500 | Lu4W12Ga8 | 17.156 | 91 | −214016.47552 | −0.712 | 0.0004 |
| Our DFT code | r2scan+rvv10 | 500 | Lu4W12Ga8 | 17.156 | 91 | −214016.48164 | −0.697 | 0.0015 |
| Our DFT code | r2scan+rvv10 | 500 | Lu4W12Ga8 | 17.177 | 91 | −214016.50085 | −0.942 | 0.0012 |
| Our DFT code | r2scan+rvv10 | 500 | Lu4W12Ga8 | 17.451 | 91 | −214016.00366 | −3.234 | 0.0024 |
| Our DFT code | r2scan+rvv10 | 500 | Lu4W12Ga8 | 17.460 | 91 | −214016.00414 | −3.331 | 0.0017 |
| Our DFT code | r2scan+rvv10 | 500 | Lu4W12Ga8 | 17.820 | 91 | −214014.65256 | −5.443 | 0.0051 |
| Our DFT code | r2scan+rvv10 | 500 | Lu4W12Ga8 | 17.819 | 91 | −214014.65331 | −5.441 | 0.0023 |
| Our DFT code | r2scan+rvv10 | 500 | Lu4W12Ga8 | 18.156 | 91 | −214012.91403 | −6.447 | 0.0050 |
| Our DFT code | r2scan+rvv10 | 500 | Lu4W12Ga8 | 18.133 | 91 | −214012.91765 | −6.267 | 0.0034 |
| Our DFT code | r2scan+rvv10 | 500 | Lu4W12Ga8 | 18.425 | 91 | −214011.08879 | −6.383 | 0.0084 |
| Our DFT code | r2scan+rvv10 | 500 | Lu4W12Ga8 | 18.408 | 91 | −214011.10850 | −6.248 | 0.0046 |
| Our DFT code | r2scan+rvv10 | 500 | Lu4W12Ga8 | 18.403 | 91 | −214011.11242 | −6.208 | 0.0038 |
| Our DFT code | r2scan+rvv10 | 500 | Lu4W12Ga8 | 18.647 | 91 | −214009.44958 | −5.707 | 0.0047 |
| Our DFT code | r2scan+rvv10 | 500 | Lu4W12Ga8 | 18.614 | 91 | −214009.51762 | −5.397 | 0.0079 |
| Our DFT code | r2scan+rvv10 | 500 | Lu4W12Ga8 | 18.532 | 91 | −214009.74692 | −2.813 | 0.0057 |
| Our DFT code | r2scan+rvv10 | 500 | Lu4W12Ga8 | 18.444 | 91 | −214009.95788 | −2.415 | 0.0094 |
| Our DFT code | r2scan+rvv10 | 500 | Lu4W12Ga8 | 18.565 | 91 | −214010.32550 | −2.979 | 0.0053 |
| Our DFT code | r2scan+rvv10 | 500 | Lu4W12Ga8 | 18.756 | 91 | −214010.52370 | −3.920 | 0.0107 |
| Our DFT code | r2scan+rvv10 | 500 | Lu4W12Ga8 | 18.695 | 91 | −214010.57532 | −3.473 | 0.0083 |
| Our DFT code | r2scan+rvv10 | 500 | Lu4W12Ga8 | 18.687 | 91 | −214010.58369 | −3.462 | 0.0071 |
| Our DFT code | r2scan+rvv10 | 500 | Lu4W12Ga8 | 18.682 | 91 | −214010.58244 | −3.478 | 0.0052 |
| Our DFT code | r2scan+rvv10 | 500 | Lu4W12Ga8 | 17.979 | 91 | −214013.80897 | −5.963 | 0.0056 |
| Our DFT code | r2scan+rvv10 | 500 | Lu4W12Ga8 | 18.056 | 91 | −214013.36838 | −6.140 | 0.0055 |
